# A search for the full decomposition for F2-1: NaZn6Cu6Ag5I24

Its self-consistent runs, the preliminary ones and those for corrections included. Energies and band edges depend on the cutoff and k-points, and different programs and functionals share no zero
| Program | Functional | Cutoff (eV) | Cell | Å³/atom | k-points | Energy (eV) | Pressure (GPa) | Largest force (eV/Å) |
| --- | --- | --- | --- | --- | --- | --- | --- | --- |
| VASP | r2scan+rvv10 (spin) | 500 | Ag4I4 | 34.133 | 8 | −174.39023 |  | 0.0677 |
| VASP | r2scan+rvv10 | 600 | Ag4I4 | 32.146 | 4 | −174.52116 | 0.008 | 0.0123 |
| VASP | r2scan+rvv10 | 600 | Ag4I4 | 32.146 | 16 | −174.55678 | −0.103 | 0.0193 |
| VASP | r2scan+rvv10 (spin) | 500 | Cu4I5 | 29.378 | 6 | −165.82488 |  | 0.0361 |
| VASP | r2scan+rvv10 | 600 | Cu4I5 | 28.628 | 9 | −165.85680 | 0.071 | 0.0011 |
| VASP | r2scan+rvv10 (spin) | 500 | Cu4I5 | 28.628 | 11 | −165.85617 |  | 0.0046 |
| VASP | r2scan+rvv10 | 500 | Cu4I5 | 28.628 | 11 | −165.85617 |  | 0.0046 |
| VASP | r2scan+rvv10 (spin) | 500 | Cu4I5 | 28.628 | 18 | −165.85475 |  | 0.0070 |
| VASP | r2scan+rvv10 | 600 | Cu4I5 | 28.628 | 31 | −165.84514 | −0.146 | 0.0064 |
| VASP | r2scan+rvv10 (spin) | 500 | Na1I1 | 33.328 | 8 | −30.57455 |  | 0.0000 |
| VASP | r2scan+rvv10 | 600 | Na1I1 | 32.666 | 8 | −30.57721 | 0.014 | 0.0000 |
| VASP | r2scan+rvv10 | 600 | Na1I1 | 32.666 | 20 | −30.58270 | −0.016 | 0.0000 |
| VASP | r2scan+rvv10 (spin) | 500 | Zn16I32 | 40.875 | 3 | −946.56998 |  | 0.0246 |
| VASP | r2scan+rvv10 | 600 | Zn16I32 | 36.972 | 3 | −947.02757 | 0.019 | 0.0020 |
| VASP | r2scan+rvv10 | 600 | Zn16I32 | 36.972 | 5 | −947.13547 | −0.045 | 0.0117 |
| VASP | r2scan+rvv10 (spin) | 500 | Na2Ag4 | 20.556 | 8 | −81.76890 |  | 0.0000 |
| VASP | r2scan+rvv10 | 600 | Na2Ag4 | 20.365 | 8 | −81.84674 | −0.015 | 0.0000 |
| VASP | r2scan+rvv10 (spin) | 500 | Na2Ag4 | 20.365 | 16 | −81.82193 |  | 0.0000 |
| VASP | r2scan+rvv10 | 500 | Na2Ag4 | 20.365 | 16 | −81.82193 |  | 0.0000 |
| VASP | r2scan+rvv10 | 600 | Na2Ag4 | 20.365 | 20 | −81.87826 | −0.249 | 0.0000 |
| VASP | r2scan+rvv10 (spin) | 500 | Zn1Cu1 | 12.419 | 19 | −19.31368 |  | 0.0000 |
| VASP | r2scan+rvv10 | 600 | Zn1Cu1 | 12.251 | 40 | −19.27826 | −0.009 | 0.0000 |
| VASP | r2scan+rvv10 (spin) | 500 | Zn1Cu1 | 12.251 | 70 | −19.26603 |  | 0.0000 |
| VASP | r2scan+rvv10 | 500 | Zn1Cu1 | 12.251 | 70 | −19.26603 |  | 0.0000 |
| VASP | r2scan+rvv10 | 600 | Zn1Cu1 | 12.251 | 168 | −19.26193 | 0.319 | 0.0000 |
| VASP | r2scan+rvv10 (spin) | 500 | Zn3Cu8 | 11.997 | 14 | −110.62853 |  | 0.0343 |
| VASP | r2scan+rvv10 | 600 | Zn3Cu8 | 11.809 | 20 | −110.83051 | 0.159 | 0.0011 |
| VASP | r2scan+rvv10 (spin) | 500 | Zn3Cu8 | 11.809 | 58 | −110.76757 |  | 0.0162 |
| VASP | r2scan+rvv10 | 500 | Zn3Cu8 | 11.809 | 58 | −110.76757 |  | 0.0168 |
| VASP | r2scan+rvv10 | 600 | Zn3Cu8 | 11.809 | 112 | −110.71354 | −0.104 | 0.0169 |
| VASP | r2scan+rvv10 | 600 | Zn3Cu8 | 11.804 | 112 | −110.72830 | −0.072 | 0.0011 |
| VASP | r2scan+rvv10 (spin) | 500 | Zn16Cu10 | 12.811 | 4 | −244.82243 |  | 0.0563 |
| VASP | r2scan+rvv10 | 600 | Zn16Cu10 | 12.660 | 4 | −244.75291 | 0.072 | 0.0014 |
| VASP | r2scan+rvv10 (spin) | 500 | Zn16Cu10 | 12.660 | 10 | −244.57436 |  | 0.0303 |
| VASP | r2scan+rvv10 | 500 | Zn16Cu10 | 12.660 | 10 | −244.57435 |  | 0.0290 |
| VASP | r2scan+rvv10 | 600 | Zn16Cu10 | 12.660 | 16 | −244.63630 | −0.364 | 0.0281 |
| VASP | r2scan+rvv10 (spin) | 500 | Na2Zn1Ag3 | 19.655 | 10 | −71.68293 |  | 0.0013 |
| VASP | r2scan+rvv10 | 600 | Na2Zn1Ag3 | 19.625 | 13 | −71.48501 | −0.020 | 0.0096 |
| VASP | r2scan+rvv10 (spin) | 500 | Na2Zn1Ag3 | 19.625 | 32 | −71.61542 |  | 0.0149 |
| VASP | r2scan+rvv10 | 500 | Na2Zn1Ag3 | 19.625 | 32 | −71.61542 |  | 0.0149 |
| VASP | r2scan+rvv10 | 600 | Na2Zn1Ag3 | 19.625 | 58 | −71.70182 | −0.392 | 0.0205 |
| VASP | r2scan+rvv10 | 600 | Na2Zn1Ag3 | 19.486 | 58 | −71.71599 | −0.012 | 0.0026 |
| VASP | r2scan+rvv10 (spin) | 500 | Zn3Cu4 | 12.317 | 16 | −68.18520 |  | 0.0909 |
| VASP | r2scan+rvv10 | 600 | Zn3Cu4 | 12.148 | 24 | −68.37349 | −0.192 | 0.0023 |
| VASP | r2scan+rvv10 (spin) | 500 | Zn3Cu4 | 12.148 | 67 | −68.38324 |  | 0.0131 |
| VASP | r2scan+rvv10 | 500 | Zn3Cu4 | 12.148 | 67 | −68.38324 |  | 0.0135 |
| VASP | r2scan+rvv10 | 600 | Zn3Cu4 | 12.148 | 128 | −68.33566 | −0.144 | 0.0093 |
